# Ordering by a cluster expansion and Monte Carlo: Y12ZnSn4

DFT here is VASP in r²SCAN+rVV10.

## The cells

The lattice of Y12ZnSn4 (F3), in its primitive cell (Å, degrees and fractional coordinates), with the shared sites' fillings Zn 0.2, Sn 0.8
P-1; a 9.122, b 10.961, c 11.169, α 97.9, β 113.6, γ 100.9
Zn/Sn 0.621 0.664 0.390
Zn/Sn 0.379 0.336 0.610
Zn/Sn 0.892 0.998 0.296
Zn/Sn 0.642 0.694 0.943
Zn/Sn 0.358 0.306 0.057
Zn/Sn 0.587 0.973 0.696
Zn/Sn 0.108 0.002 0.704
Zn/Sn 0.856 0.310 0.067
Zn/Sn 0.144 0.690 0.933
Zn/Sn 0.413 0.027 0.304
Y 0.278 0.008 0.007
Y 0.722 0.992 0.993
Y 0.122 0.176 0.213
Y 0.690 0.197 0.248
Y 0.310 0.803 0.752
Y 0.102 0.466 0.403
Y 0.971 0.181 0.859
Y 0.480 0.197 0.849
Y 0.029 0.819 0.141
Y 0.979 0.764 0.432
Y 0.256 0.040 0.503
Y 0.744 0.960 0.497
Y 0.898 0.534 0.597
Y 0.694 0.513 0.156
Y 0.516 0.612 0.633
Y 0.878 0.824 0.787
Y 0.796 0.486 0.859
Y 0.652 0.224 0.590
Y 0.348 0.776 0.410
Y 0.485 0.388 0.367
Y 0.306 0.487 0.844
Y 0.021 0.236 0.568
Y 0.520 0.803 0.151
Y 0.204 0.514 0.141

The last line of VASP's OSZICAR on the fine mesh, in eV for the primitive cell
F3-1, 34 atoms: 1 F= -.71100722E+03 E0= -.71091108E+03  d E =-.192285E+00
O2, 34 atoms: 1 F= -.71077660E+03 E0= -.71068649E+03  d E =-.180219E+00
O3, 34 atoms: 1 F= -.71076431E+03 E0= -.71067556E+03  d E =-.177500E+00
O4, 34 atoms: 1 F= -.71076170E+03 E0= -.71067519E+03  d E =-.173020E+00
O5, 34 atoms: 1 F= -.71072471E+03 E0= -.71063912E+03  d E =-.171183E+00
F3-5, 34 atoms: 1 F= -.71070372E+03 E0= -.71061531E+03  d E =-.176830E+00
O7, 34 atoms: 1 F= -.71061574E+03 E0= -.71053349E+03  d E =-.164490E+00
O8, 34 atoms: 1 F= -.71058735E+03 E0= -.71050173E+03  d E =-.171248E+00
O9, 34 atoms: 1 F= -.71054634E+03 E0= -.71046736E+03  d E =-.157949E+00
O10, 34 atoms: 1 F= -.71055214E+03 E0= -.71046697E+03  d E =-.170328E+00
O11, 34 atoms: 1 F= -.71052240E+03 E0= -.71044146E+03  d E =-.161884E+00
O12, 34 atoms: 1 F= -.71050849E+03 E0= -.71042886E+03  d E =-.159254E+00
O13, 34 atoms: 1 F= -.71050966E+03 E0= -.71042320E+03  d E =-.172922E+00
O14, 34 atoms: 1 F= -.71050143E+03 E0= -.71042272E+03  d E =-.157428E+00
O15, 34 atoms: 1 F= -.71046513E+03 E0= -.71038621E+03  d E =-.157840E+00
O16, 34 atoms: 1 F= -.71039629E+03 E0= -.71031402E+03  d E =-.164534E+00
O17, 34 atoms: 1 F= -.71035892E+03 E0= -.71028680E+03  d E =-.144240E+00
O18, 34 atoms: 1 F= -.71035302E+03 E0= -.71027285E+03  d E =-.160343E+00
O19, 34 atoms: 1 F= -.71032259E+03 E0= -.71024280E+03  d E =-.159588E+00
O20, 34 atoms: 1 F= -.71032344E+03 E0= -.71024100E+03  d E =-.164893E+00
O21, 34 atoms: 1 F= -.71027633E+03 E0= -.71019623E+03  d E =-.160202E+00
O22, 34 atoms: 1 F= -.71023057E+03 E0= -.71015623E+03  d E =-.148689E+00
O23, 34 atoms: 1 F= -.71014568E+03 E0= -.71006898E+03  d E =-.153389E+00

Orderings in DFT, in meV per atom from the lowest. Those without an earlier name are named O with their rank
| Ordering | Atoms | Space group | Volume (Å³/atom) | Gap in r²SCAN+rVV10 (eV) | DFT | Predicted with it left out |
| --- | --- | --- | --- | --- | --- | --- |
| F3-1 | 34 | P-1 | 29.12 | 0.000 | 0.00 | 1.71 |
| O2 | 34 | P1 | 29.07 | 0.000 | 6.61 | 6.36 |
| O3 | 34 | P1 | 29.07 | 0.000 | 6.93 | 7.26 |
| O4 | 34 | P1 | 29.06 | 0.000 | 6.94 | 5.57 |
| O5 | 34 | P-1 | 28.93 | 0.000 | 8.00 | 11.72 |
| F3-5 | 34 | P1 | 29.07 | 0.000 | 8.70 | 8.33 |
| O7 | 34 | P1 | 29.14 | 0.000 | 11.11 | 9.66 |
| O8 | 34 | P-1 | 29.04 | 0.000 | 12.04 | 12.52 |
| O9 | 34 | P1 | 29.12 | 0.000 | 13.05 | 12.40 |
| O10 | 34 | P1 | 28.96 | 0.000 | 13.06 | 12.21 |
| O11 | 34 | P1 | 29.16 | 0.000 | 13.81 | 13.38 |
| O12 | 34 | P1 | 29.07 | 0.000 | 14.18 | 15.33 |
| O13 | 34 | P1 | 29.01 | 0.000 | 14.35 | 13.48 |
| O14 | 34 | P1 | 29.12 | 0.000 | 14.36 | 14.27 |
| O15 | 34 | P1 | 29.12 | 0.000 | 15.44 | 15.09 |
| O16 | 34 | P1 | 29.08 | 0.000 | 17.56 | 17.46 |
| O17 | 34 | P-1 | 29.18 | 0.000 | 18.36 | 18.86 |
| O18 | 34 | P1 | 29.11 | 0.000 | 18.77 | 19.75 |
| O19 | 34 | P1 | 29.11 | 0.000 | 19.66 | 19.27 |
| O20 | 34 | P1 | 29.07 | 0.000 | 19.71 | 18.48 |
| O21 | 34 | P1 | 29.08 | 0.000 | 21.02 | 19.98 |
| O22 | 34 | P1 | 29.22 | 0.000 | 22.20 | 22.02 |
| O23 | 34 | P1 | 29.17 | 0.000 | 24.77 | 26.07 |

## The lowest new orderings as DFT relaxed them

O2: a 9.108, b 10.990, c 11.275, α 97.6, β 113.6, γ 100.9
Sn 0.617 0.664 0.387
Zn 0.377 0.327 0.610
Zn 0.894 0.003 0.296
Sn 0.640 0.694 0.940
Sn 0.358 0.308 0.055
Sn 0.590 0.978 0.697
Sn 0.105 0.996 0.703
Sn 0.858 0.315 0.066
Sn 0.148 0.694 0.937
Sn 0.411 0.032 0.303
Y 0.274 0.010 0.005
Y 0.730 0.995 0.999
Y 0.119 0.177 0.215
Y 0.695 0.191 0.246
Y 0.320 0.804 0.755
Y 0.096 0.463 0.402
Y 0.967 0.182 0.853
Y 0.477 0.199 0.843
Y 0.027 0.827 0.146
Y 0.982 0.768 0.432
Y 0.246 0.043 0.499
Y 0.748 0.967 0.489
Y 0.899 0.537 0.597
Y 0.698 0.517 0.159
Y 0.503 0.589 0.624
Y 0.863 0.819 0.782
Y 0.802 0.488 0.858
Y 0.649 0.228 0.590
Y 0.352 0.782 0.419
Y 0.483 0.378 0.367
Y 0.301 0.485 0.839
Y 0.029 0.236 0.569
Y 0.532 0.813 0.155
Y 0.213 0.520 0.151
Energy 6.61 meV per atom.

O3: a 9.094, b 10.984, c 11.289, α 97.5, β 113.4, γ 101.0
Sn 0.618 0.664 0.386
Zn 0.386 0.332 0.616
Sn 0.893 0.002 0.294
Sn 0.641 0.695 0.943
Sn 0.360 0.308 0.060
Sn 0.590 0.974 0.696
Zn 0.105 0.997 0.701
Sn 0.854 0.312 0.063
Sn 0.144 0.689 0.934
Sn 0.411 0.030 0.303
Y 0.271 0.008 0.999
Y 0.722 0.994 0.993
Y 0.124 0.178 0.206
Y 0.685 0.199 0.246
Y 0.306 0.808 0.752
Y 0.098 0.463 0.401
Y 0.975 0.177 0.852
Y 0.469 0.196 0.843
Y 0.033 0.821 0.145
Y 0.985 0.767 0.432
Y 0.256 0.043 0.510
Y 0.758 0.964 0.501
Y 0.898 0.537 0.595
Y 0.697 0.517 0.159
Y 0.503 0.601 0.630
Y 0.872 0.822 0.782
Y 0.795 0.487 0.854
Y 0.653 0.225 0.589
Y 0.352 0.782 0.416
Y 0.478 0.385 0.376
Y 0.302 0.485 0.842
Y 0.033 0.236 0.569
Y 0.523 0.810 0.154
Y 0.210 0.520 0.149
Energy 6.93 meV per atom.

O4: a 9.136, b 11.009, c 11.220, α 97.3, β 113.6, γ 101.2
Sn 0.618 0.664 0.387
Zn 0.375 0.326 0.610
Sn 0.892 0.001 0.296
Sn 0.642 0.697 0.941
Sn 0.359 0.307 0.058
Zn 0.586 0.980 0.694
Sn 0.101 0.992 0.699
Sn 0.858 0.316 0.066
Sn 0.147 0.693 0.933
Sn 0.410 0.032 0.301
Y 0.272 0.007 0.002
Y 0.725 0.001 0.982
Y 0.124 0.180 0.211
Y 0.686 0.196 0.241
Y 0.330 0.808 0.754
Y 0.097 0.466 0.402
Y 0.974 0.182 0.854
Y 0.473 0.199 0.844
Y 0.032 0.823 0.146
Y 0.982 0.768 0.433
Y 0.265 0.042 0.508
Y 0.734 0.965 0.499
Y 0.900 0.534 0.598
Y 0.697 0.518 0.160
Y 0.504 0.590 0.626
Y 0.856 0.821 0.782
Y 0.803 0.491 0.860
Y 0.649 0.224 0.599
Y 0.353 0.781 0.423
Y 0.485 0.379 0.373
Y 0.302 0.485 0.840
Y 0.027 0.234 0.565
Y 0.527 0.811 0.153
Y 0.218 0.520 0.152
Energy 6.94 meV per atom.

O5: a 9.391, b 11.094, c 10.919, α 96.4, β 115.3, γ 101.3
Sn 0.627 0.665 0.391
Sn 0.373 0.337 0.608
Sn 0.894 0.004 0.298
Sn 0.631 0.698 0.927
Sn 0.369 0.304 0.072
Zn 0.559 0.945 0.666
Sn 0.107 0.998 0.702
Sn 0.850 0.305 0.048
Sn 0.151 0.697 0.952
Zn 0.441 0.057 0.334
Y 0.272 0.004 0.037
Y 0.728 0.998 0.962
Y 0.135 0.188 0.232
Y 0.683 0.189 0.236
Y 0.317 0.813 0.763
Y 0.088 0.465 0.399
Y 0.002 0.178 0.866
Y 0.457 0.190 0.855
Y 0.999 0.824 0.134
Y 0.992 0.764 0.434
Y 0.264 0.037 0.505
Y 0.736 0.964 0.494
Y 0.912 0.536 0.601
Y 0.698 0.511 0.162
Y 0.481 0.625 0.604
Y 0.866 0.814 0.767
Y 0.784 0.497 0.851
Y 0.658 0.209 0.636
Y 0.342 0.792 0.363
Y 0.520 0.376 0.395
Y 0.302 0.490 0.837
Y 0.008 0.238 0.565
Y 0.543 0.812 0.145
Y 0.216 0.504 0.149
Energy 8.00 meV per atom.

O7: a 9.207, b 11.032, c 11.221, α 98.0, β 113.9, γ 101.3
Zn 0.610 0.669 0.381
Sn 0.372 0.329 0.598
Sn 0.893 0.999 0.300
Sn 0.643 0.700 0.939
Zn 0.359 0.312 0.053
Sn 0.592 0.974 0.700
Sn 0.105 0.997 0.706
Sn 0.859 0.312 0.069
Sn 0.143 0.687 0.932
Sn 0.412 0.028 0.305
Y 0.280 0.029 0.013
Y 0.730 0.997 0.000
Y 0.133 0.187 0.232
Y 0.696 0.197 0.251
Y 0.315 0.803 0.755
Y 0.096 0.472 0.406
Y 0.973 0.183 0.860
Y 0.475 0.200 0.851
Y 0.037 0.823 0.147
Y 0.960 0.761 0.429
Y 0.259 0.030 0.509
Y 0.739 0.957 0.497
Y 0.901 0.536 0.602
Y 0.684 0.509 0.148
Y 0.520 0.606 0.613
Y 0.877 0.823 0.795
Y 0.785 0.486 0.855
Y 0.653 0.227 0.585
Y 0.345 0.772 0.409
Y 0.503 0.394 0.350
Y 0.312 0.485 0.840
Y 0.019 0.234 0.570
Y 0.516 0.803 0.151
Y 0.209 0.508 0.139
Energy 11.11 meV per atom.

O8: a 9.171, b 10.949, c 11.257, α 97.7, β 113.8, γ 100.8
Sn 0.613 0.662 0.382
Sn 0.387 0.340 0.617
Zn 0.893 0.002 0.296
Sn 0.641 0.693 0.944
Sn 0.360 0.309 0.056
Sn 0.587 0.967 0.694
Zn 0.107 0.999 0.703
Sn 0.854 0.311 0.060
Sn 0.146 0.691 0.939
Sn 0.413 0.035 0.306
Y 0.271 0.011 0.004
Y 0.729 0.991 0.996
Y 0.119 0.176 0.218
Y 0.696 0.189 0.246
Y 0.304 0.813 0.753
Y 0.100 0.463 0.405
Y 0.975 0.175 0.855
Y 0.471 0.187 0.845
Y 0.026 0.827 0.144
Y 0.981 0.765 0.429
Y 0.240 0.041 0.505
Y 0.760 0.961 0.495
Y 0.900 0.539 0.594
Y 0.698 0.513 0.159
Y 0.511 0.623 0.628
Y 0.881 0.826 0.781
Y 0.791 0.487 0.850
Y 0.653 0.217 0.591
Y 0.347 0.785 0.408
Y 0.489 0.379 0.372
Y 0.302 0.488 0.840
Y 0.019 0.236 0.570
Y 0.529 0.815 0.155
Y 0.209 0.515 0.149
Energy 12.04 meV per atom.

O9: a 9.098, b 10.991, c 11.266, α 97.5, β 113.4, γ 100.6
Sn 0.620 0.660 0.382
Zn 0.375 0.329 0.611
Sn 0.891 0.000 0.295
Sn 0.643 0.696 0.942
Sn 0.360 0.311 0.058
Sn 0.587 0.973 0.695
Sn 0.107 0.998 0.702
Zn 0.848 0.307 0.054
Sn 0.150 0.692 0.938
Sn 0.412 0.037 0.303
Y 0.273 0.013 0.006
Y 0.726 0.997 0.993
Y 0.105 0.189 0.202
Y 0.688 0.200 0.238
Y 0.317 0.801 0.756
Y 0.107 0.469 0.414
Y 0.968 0.185 0.856
Y 0.482 0.201 0.848
Y 0.034 0.823 0.146
Y 0.987 0.765 0.435
Y 0.257 0.045 0.502
Y 0.743 0.965 0.495
Y 0.894 0.534 0.599
Y 0.712 0.511 0.156
Y 0.513 0.592 0.627
Y 0.870 0.819 0.786
Y 0.805 0.484 0.867
Y 0.649 0.231 0.596
Y 0.353 0.778 0.414
Y 0.473 0.377 0.368
Y 0.304 0.486 0.838
Y 0.026 0.237 0.568
Y 0.526 0.809 0.154
Y 0.194 0.515 0.148
Energy 13.05 meV per atom.

O10: a 9.154, b 10.993, c 11.201, α 97.5, β 113.9, γ 101.0
Sn 0.621 0.663 0.386
Sn 0.387 0.342 0.619
Zn 0.899 0.007 0.300
Sn 0.634 0.693 0.935
Sn 0.359 0.305 0.058
Sn 0.582 0.964 0.690
Sn 0.111 0.001 0.706
Sn 0.855 0.311 0.063
Sn 0.147 0.692 0.946
Zn 0.424 0.041 0.313
Y 0.275 0.005 0.024
Y 0.732 0.995 0.994
Y 0.129 0.175 0.217
Y 0.686 0.188 0.245
Y 0.316 0.809 0.765
Y 0.094 0.460 0.400
Y 0.971 0.179 0.854
Y 0.474 0.190 0.848
Y 0.007 0.824 0.142
Y 0.993 0.764 0.438
Y 0.253 0.045 0.498
Y 0.745 0.960 0.489
Y 0.900 0.535 0.595
Y 0.698 0.515 0.158
Y 0.499 0.625 0.617
Y 0.875 0.820 0.783
Y 0.786 0.487 0.849
Y 0.651 0.216 0.589
Y 0.347 0.794 0.387
Y 0.489 0.381 0.374
Y 0.297 0.486 0.839
Y 0.018 0.233 0.567
Y 0.539 0.814 0.153
Y 0.209 0.511 0.150
Energy 13.06 meV per atom.

O11: a 9.110, b 10.999, c 11.266, α 97.5, β 113.4, γ 100.8
Zn 0.624 0.671 0.389
Sn 0.378 0.336 0.612
Sn 0.892 0.004 0.297
Sn 0.643 0.695 0.942
Sn 0.361 0.311 0.058
Sn 0.588 0.968 0.696
Sn 0.108 0.001 0.704
Zn 0.848 0.302 0.054
Sn 0.148 0.689 0.937
Sn 0.412 0.031 0.303
Y 0.275 0.010 0.007
Y 0.728 0.994 0.995
Y 0.116 0.190 0.210
Y 0.686 0.202 0.239
Y 0.314 0.802 0.754
Y 0.111 0.473 0.416
Y 0.967 0.183 0.858
Y 0.483 0.194 0.850
Y 0.031 0.821 0.147
Y 0.969 0.764 0.431
Y 0.257 0.037 0.503
Y 0.741 0.959 0.496
Y 0.899 0.536 0.601
Y 0.715 0.510 0.155
Y 0.528 0.616 0.628
Y 0.879 0.823 0.793
Y 0.791 0.478 0.856
Y 0.650 0.224 0.587
Y 0.350 0.772 0.407
Y 0.491 0.404 0.368
Y 0.304 0.486 0.839
Y 0.012 0.236 0.564
Y 0.525 0.800 0.156
Y 0.178 0.507 0.138
Energy 13.81 meV per atom.

O12: a 9.365, b 11.079, c 11.036, α 97.6, β 114.8, γ 101.4
Sn 0.615 0.661 0.383
Sn 0.368 0.330 0.598
Sn 0.889 0.999 0.298
Sn 0.642 0.703 0.941
Zn 0.363 0.307 0.060
Zn 0.574 0.957 0.683
Sn 0.102 0.994 0.700
Sn 0.854 0.311 0.054
Sn 0.148 0.696 0.938
Sn 0.422 0.042 0.314
Y 0.278 0.022 0.014
Y 0.723 0.003 0.974
Y 0.123 0.187 0.232
Y 0.695 0.192 0.240
Y 0.320 0.806 0.751
Y 0.093 0.473 0.404
Y 1.000 0.183 0.869
Y 0.461 0.203 0.855
Y 0.029 0.833 0.142
Y 0.974 0.764 0.426
Y 0.265 0.033 0.512
Y 0.736 0.961 0.500
Y 0.902 0.535 0.599
Y 0.683 0.504 0.156
Y 0.505 0.607 0.613
Y 0.866 0.820 0.782
Y 0.796 0.502 0.862
Y 0.658 0.216 0.626
Y 0.341 0.777 0.400
Y 0.503 0.363 0.362
Y 0.310 0.492 0.842
Y 0.014 0.238 0.569
Y 0.525 0.812 0.148
Y 0.224 0.503 0.143
Energy 14.18 meV per atom.

O13: a 9.189, b 10.964, c 11.224, α 97.3, β 114.1, γ 101.1
Sn 0.624 0.665 0.387
Sn 0.389 0.343 0.620
Sn 0.896 0.004 0.297
Sn 0.636 0.693 0.940
Sn 0.361 0.307 0.061
Sn 0.584 0.964 0.692
Zn 0.108 0.001 0.701
Sn 0.851 0.306 0.059
Sn 0.144 0.688 0.940
Zn 0.421 0.039 0.313
Y 0.272 0.004 0.020
Y 0.730 0.994 0.991
Y 0.136 0.176 0.215
Y 0.674 0.191 0.245
Y 0.306 0.816 0.763
Y 0.097 0.462 0.400
Y 0.980 0.173 0.855
Y 0.461 0.184 0.847
Y 0.017 0.818 0.140
Y 0.995 0.766 0.437
Y 0.261 0.044 0.506
Y 0.750 0.960 0.496
Y 0.902 0.536 0.594
Y 0.699 0.513 0.159
Y 0.500 0.633 0.625
Y 0.882 0.824 0.777
Y 0.783 0.488 0.848
Y 0.654 0.217 0.589
Y 0.351 0.792 0.390
Y 0.488 0.388 0.381
Y 0.298 0.485 0.839
Y 0.020 0.233 0.567
Y 0.529 0.810 0.152
Y 0.205 0.511 0.147
Energy 14.35 meV per atom.

O14: a 9.295, b 10.992, c 11.189, α 98.0, β 114.4, γ 101.1
Sn 0.610 0.662 0.379
Sn 0.377 0.331 0.605
Zn 0.893 0.999 0.300
Sn 0.643 0.697 0.942
Zn 0.356 0.314 0.047
Sn 0.589 0.972 0.697
Sn 0.106 0.998 0.705
Sn 0.858 0.314 0.068
Sn 0.146 0.692 0.937
Sn 0.413 0.033 0.307
Y 0.279 0.032 0.013
Y 0.733 0.994 0.003
Y 0.119 0.181 0.232
Y 0.704 0.187 0.250
Y 0.316 0.806 0.756
Y 0.094 0.469 0.408
Y 0.972 0.182 0.862
Y 0.478 0.197 0.852
Y 0.033 0.831 0.144
Y 0.972 0.765 0.425
Y 0.246 0.035 0.502
Y 0.746 0.963 0.492
Y 0.897 0.538 0.597
Y 0.683 0.504 0.152
Y 0.512 0.606 0.613
Y 0.874 0.823 0.789
Y 0.792 0.491 0.857
Y 0.654 0.225 0.592
Y 0.343 0.779 0.410
Y 0.493 0.367 0.346
Y 0.309 0.489 0.841
Y 0.023 0.236 0.576
Y 0.522 0.814 0.149
Y 0.216 0.506 0.144
Energy 14.36 meV per atom.

O15: a 9.306, b 11.013, c 11.162, α 98.2, β 114.4, γ 101.2
Sn 0.623 0.669 0.399
Sn 0.388 0.339 0.618
Zn 0.893 0.003 0.294
Zn 0.643 0.690 0.949
Sn 0.357 0.303 0.055
Sn 0.586 0.968 0.693
Sn 0.108 0.005 0.700
Sn 0.856 0.313 0.065
Sn 0.144 0.691 0.935
Sn 0.412 0.033 0.303
Y 0.272 0.008 0.004
Y 0.725 0.973 0.992
Y 0.118 0.177 0.214
Y 0.694 0.190 0.244
Y 0.303 0.807 0.749
Y 0.103 0.465 0.404
Y 0.964 0.174 0.856
Y 0.484 0.190 0.850
Y 0.022 0.825 0.138
Y 0.976 0.767 0.424
Y 0.245 0.042 0.496
Y 0.745 0.968 0.485
Y 0.905 0.532 0.595
Y 0.689 0.514 0.159
Y 0.508 0.628 0.649
Y 0.876 0.818 0.769
Y 0.786 0.496 0.859
Y 0.656 0.222 0.594
Y 0.343 0.778 0.406
Y 0.490 0.387 0.380
Y 0.319 0.498 0.848
Y 0.024 0.239 0.572
Y 0.531 0.806 0.149
Y 0.212 0.509 0.143
Energy 15.44 meV per atom.

O16: a 9.361, b 11.076, c 11.053, α 97.6, β 114.8, γ 101.5
Sn 0.622 0.666 0.388
Sn 0.377 0.334 0.602
Sn 0.895 0.000 0.302
Sn 0.639 0.700 0.938
Zn 0.358 0.306 0.056
Sn 0.582 0.962 0.691
Sn 0.109 0.998 0.705
Sn 0.855 0.311 0.063
Sn 0.145 0.691 0.941
Zn 0.425 0.041 0.317
Y 0.279 0.021 0.030
Y 0.730 0.999 0.994
Y 0.131 0.187 0.234
Y 0.692 0.192 0.251
Y 0.313 0.806 0.760
Y 0.090 0.472 0.401
Y 0.981 0.176 0.864
Y 0.468 0.197 0.855
Y 0.021 0.828 0.139
Y 0.983 0.763 0.432
Y 0.266 0.037 0.504
Y 0.737 0.965 0.492
Y 0.901 0.533 0.598
Y 0.681 0.503 0.152
Y 0.495 0.616 0.610
Y 0.872 0.817 0.780
Y 0.782 0.494 0.855
Y 0.658 0.224 0.595
Y 0.343 0.786 0.383
Y 0.498 0.375 0.355
Y 0.311 0.489 0.841
Y 0.027 0.236 0.575
Y 0.524 0.809 0.147
Y 0.215 0.500 0.140
Energy 17.56 meV per atom.

O17: a 9.394, b 11.047, c 11.112, α 98.5, β 114.7, γ 101.4
Sn 0.623 0.668 0.398
Sn 0.377 0.334 0.601
Sn 0.892 0.998 0.298
Zn 0.644 0.693 0.947
Zn 0.356 0.309 0.052
Sn 0.585 0.968 0.694
Sn 0.108 0.003 0.702
Sn 0.856 0.312 0.066
Sn 0.144 0.690 0.934
Sn 0.415 0.034 0.306
Y 0.275 0.028 0.011
Y 0.725 0.973 0.989
Y 0.121 0.185 0.224
Y 0.696 0.194 0.246
Y 0.305 0.807 0.754
Y 0.096 0.471 0.404
Y 0.970 0.177 0.862
Y 0.481 0.198 0.853
Y 0.030 0.824 0.138
Y 0.972 0.762 0.423
Y 0.260 0.035 0.505
Y 0.740 0.967 0.495
Y 0.904 0.531 0.596
Y 0.675 0.504 0.154
Y 0.506 0.623 0.640
Y 0.879 0.817 0.775
Y 0.785 0.502 0.865
Y 0.659 0.229 0.599
Y 0.341 0.773 0.400
Y 0.494 0.378 0.359
Y 0.325 0.498 0.845
Y 0.028 0.239 0.576
Y 0.520 0.804 0.146
Y 0.215 0.500 0.135
Energy 18.36 meV per atom.

O18: a 9.145, b 10.952, c 11.268, α 97.7, β 113.5, γ 100.6
Sn 0.613 0.657 0.375
Sn 0.388 0.341 0.622
Sn 0.891 0.001 0.295
Sn 0.643 0.694 0.944
Sn 0.361 0.312 0.058
Sn 0.586 0.965 0.693
Zn 0.108 0.001 0.704
Zn 0.844 0.303 0.049
Sn 0.148 0.690 0.939
Sn 0.413 0.037 0.306
Y 0.271 0.014 0.003
Y 0.724 0.991 0.991
Y 0.103 0.187 0.201
Y 0.688 0.199 0.239
Y 0.303 0.810 0.754
Y 0.110 0.468 0.415
Y 0.973 0.180 0.858
Y 0.482 0.191 0.852
Y 0.033 0.823 0.145
Y 0.983 0.764 0.430
Y 0.253 0.043 0.508
Y 0.757 0.957 0.501
Y 0.895 0.537 0.596
Y 0.713 0.508 0.155
Y 0.523 0.622 0.628
Y 0.885 0.827 0.788
Y 0.795 0.482 0.858
Y 0.656 0.220 0.594
Y 0.350 0.782 0.407
Y 0.477 0.377 0.374
Y 0.304 0.489 0.841
Y 0.018 0.235 0.568
Y 0.523 0.810 0.153
Y 0.191 0.512 0.146
Energy 18.77 meV per atom.

## Every temperature

Canonical Monte Carlo (mchammer), cooling 16 boxes of 6×6×6 cells with 2160 shared sites, for about 100 kept sweeps at each temperature. Energies are from the lowest ordering in DFT, and ± is the standard error over the boxes. Vibrations are left out. The random limit has 14.12 meV per atom (± 0.49 over refits, in its height over the lowest ordering's fitted energy), and an entropy of 0.1472 k per atom, from which the rest is integrated. Its error grows on cooling, and can take it below zero
| T (K) | Energy (meV/atom) | Heat capacity (k per shared site) | Entropy (k/atom) | Free energy (meV/atom) |
| --- | --- | --- | --- | --- |
| 40000 | 13.87 ± 0.01 | 0.000 ± 0.000 | 0.1471 | −493.31 |
| 16000 | 13.45 ± 0.02 | 0.002 ± 0.000 | 0.1469 | −189.13 |
| 9000 | 12.91 ± 0.01 | 0.005 ± 0.000 | 0.1464 | −100.62 |
| 6000 | 12.31 ± 0.01 | 0.010 ± 0.000 | 0.1454 | −62.88 |
| 4000 | 11.43 ± 0.01 | 0.025 ± 0.001 | 0.1433 | −37.96 |
| 3000 | 10.63 ± 0.01 | 0.042 ± 0.002 | 0.1406 | −25.71 |
| 2400 | 9.84 ± 0.01 | 0.062 ± 0.003 | 0.1371 | −18.52 |
| 2000 | 9.11 ± 0.01 | 0.083 ± 0.003 | 0.1333 | −13.86 |
| 1700 | 8.43 ± 0.01 | 0.101 ± 0.006 | 0.1289 | −10.46 |
| 1450 | 7.69 ± 0.01 | 0.113 ± 0.005 | 0.1235 | −7.74 |
| 1200 | 6.82 ± 0.01 | 0.150 ± 0.007 | 0.1158 | −5.15 |
| 1050 | 6.18 ± 0.01 | 0.188 ± 0.012 | 0.1092 | −3.70 |
| 900 | 5.47 ± 0.01 | 0.203 ± 0.005 | 0.1007 | −2.34 |
| 780 | 4.85 ± 0.01 | 0.221 ± 0.009 | 0.0920 | −1.34 |
| 680 | 4.23 ± 0.01 | 0.232 ± 0.010 | 0.0821 | −0.58 |
| 600 | 3.72 ± 0.01 | 0.262 ± 0.008 | 0.0728 | −0.05 |
| 568 | 3.49 ± 0.00 | 0.276 ± 0.009 | 0.0684 | 0.15 |
| 545 | 3.33 ± 0.00 | 0.287 ± 0.008 | 0.0649 | 0.28 |
| 520 | 3.15 ± 0.00 | 0.301 ± 0.011 | 0.0610 | 0.42 |
| 499 | 2.98 ± 0.00 | 0.291 ± 0.006 | 0.0572 | 0.52 |
| 477 | 2.81 ± 0.00 | 0.305 ± 0.007 | 0.0531 | 0.63 |
| 450 | 2.60 ± 0.00 | 0.297 ± 0.008 | 0.0478 | 0.74 |
| 431 | 2.46 ± 0.00 | 0.284 ± 0.006 | 0.0441 | 0.82 |
| 409 | 2.29 ± 0.01 | 0.306 ± 0.013 | 0.0395 | 0.90 |
| 390 | 2.14 ± 0.01 | 0.244 ± 0.013 | 0.0352 | 0.96 |
| 363 | 1.95 ± 0.01 | 0.239 ± 0.012 | 0.0293 | 1.04 |
| 340 | 1.82 ± 0.01 | 0.230 ± 0.017 | 0.0249 | 1.09 |
| 300 | 1.59 ± 0.01 | 0.152 ± 0.025 | 0.0165 | 1.16 |
| 260 | 1.42 ± 0.01 | 0.110 ± 0.021 | 0.0097 | 1.21 |
| 225 | 1.34 ± 0.01 | 0.043 ± 0.008 | 0.0055 | 1.23 |
| 195 | 1.29 ± 0.01 | 0.023 ± 0.007 | 0.0030 | 1.24 |
| 170 | 1.27 ± 0.00 | 0.008 ± 0.002 | 0.0014 | 1.25 |
| 145 | 1.25 ± 0.00 | 0.002 ± 0.002 | 0.0005 | 1.25 |
| 125 | 1.25 ± 0.00 | 0.001 ± 0.001 | 0.0000 | 1.25 |
| 105 | 1.25 ± 0.00 | 0.004 ± 0.004 | −0.0001 | 1.25 |
| 90 | 1.25 ± 0.00 | 0.000 ± 0.000 | −0.0002 | 1.25 |
| 75 | 1.25 ± 0.00 | 0.000 ± 0.000 | −0.0002 | 1.25 |
| 62 | 1.25 ± 0.00 | 0.011 ± 0.011 | −0.0003 | 1.25 |
| 50 | 1.24 ± 0.00 | 0.013 ± 0.013 | −0.0008 | 1.25 |
| 40 | 1.24 ± 0.00 | 0.000 ± 0.000 | −0.0009 | 1.25 |

Order of Zn/Sn in those boxes. α is the Warren–Cowley parameter of a shell, with its number of neighbours: negative where unlike neighbours are commoner than by chance. The strongest wave's share of the occupations' variance, and the correlation beyond a quarter of the box along each axis (a root mean square), are near 0 without long-range order. Both leave out the order that comes from each element's preference for kinds of site, which the next table has, so they are also 0 in a crystal that is fully ordered in that way
| T (K) | α at 4.26 Å (1.2) | α at 4.56 Å (3.6) | α at 4.81 Å (0.8) | α at 5.19 Å (1.8) | α at 5.95 Å (0.4) | Strongest wave | Far along a | Far along b | Far along c |
| --- | --- | --- | --- | --- | --- | --- | --- | --- | --- |
| 40000 | 0.007 | 0.003 | −0.028 | −0.003 | −0.014 | 0.018 | 0.02 | 0.02 | 0.02 |
| 16000 | 0.003 | 0.004 | −0.055 | 0.003 | −0.004 | 0.018 | 0.02 | 0.02 | 0.02 |
| 9000 | 0.009 | 0.006 | −0.095 | 0.001 | −0.031 | 0.018 | 0.02 | 0.02 | 0.02 |
| 6000 | 0.014 | 0.009 | −0.142 | 0.006 | −0.051 | 0.018 | 0.02 | 0.02 | 0.02 |
| 4000 | 0.037 | 0.015 | −0.209 | −0.002 | −0.119 | 0.019 | 0.02 | 0.02 | 0.02 |
| 3000 | 0.055 | 0.020 | −0.279 | −0.017 | −0.197 | 0.018 | 0.02 | 0.02 | 0.02 |
| 2400 | 0.077 | 0.022 | −0.340 | −0.033 | −0.272 | 0.018 | 0.02 | 0.02 | 0.02 |
| 2000 | 0.111 | 0.026 | −0.412 | −0.051 | −0.364 | 0.018 | 0.02 | 0.02 | 0.02 |
| 1700 | 0.144 | 0.027 | −0.478 | −0.075 | −0.464 | 0.018 | 0.02 | 0.02 | 0.02 |
| 1450 | 0.185 | 0.032 | −0.565 | −0.100 | −0.584 | 0.017 | 0.02 | 0.02 | 0.02 |
| 1200 | 0.247 | 0.031 | −0.675 | −0.133 | −0.745 | 0.016 | 0.02 | 0.02 | 0.02 |
| 1050 | 0.297 | 0.032 | −0.776 | −0.163 | −0.872 | 0.016 | 0.02 | 0.02 | 0.02 |
| 900 | 0.369 | 0.029 | −0.899 | −0.196 | −1.031 | 0.014 | 0.02 | 0.02 | 0.02 |
| 780 | 0.442 | 0.027 | −1.024 | −0.224 | −1.175 | 0.013 | 0.02 | 0.02 | 0.02 |
| 680 | 0.522 | 0.021 | −1.177 | −0.255 | −1.336 | 0.012 | 0.02 | 0.02 | 0.01 |
| 600 | 0.596 | 0.014 | −1.313 | −0.278 | −1.470 | 0.010 | 0.01 | 0.01 | 0.01 |
| 568 | 0.630 | 0.012 | −1.379 | −0.288 | −1.531 | 0.009 | 0.01 | 0.01 | 0.01 |
| 545 | 0.656 | 0.008 | −1.427 | −0.295 | −1.573 | 0.009 | 0.01 | 0.01 | 0.01 |
| 520 | 0.685 | 0.006 | −1.483 | −0.303 | −1.623 | 0.008 | 0.01 | 0.01 | 0.01 |
| 499 | 0.710 | 0.002 | −1.535 | −0.311 | −1.668 | 0.007 | 0.01 | 0.01 | 0.01 |
| 477 | 0.739 | −0.001 | −1.590 | −0.318 | −1.715 | 0.007 | 0.01 | 0.01 | 0.01 |
| 450 | 0.774 | −0.005 | −1.659 | −0.328 | −1.771 | 0.006 | 0.01 | 0.01 | 0.01 |
| 431 | 0.797 | −0.009 | −1.706 | −0.334 | −1.810 | 0.005 | 0.01 | 0.01 | 0.01 |
| 409 | 0.825 | −0.012 | −1.761 | −0.341 | −1.854 | 0.005 | 0.01 | 0.01 | 0.01 |
| 390 | 0.849 | −0.016 | −1.812 | −0.348 | −1.893 | 0.004 | 0.01 | 0.01 | 0.01 |
| 363 | 0.881 | −0.021 | −1.877 | −0.357 | −1.944 | 0.003 | 0.00 | 0.00 | 0.00 |
| 340 | 0.904 | −0.025 | −1.924 | −0.363 | −1.979 | 0.002 | 0.00 | 0.00 | 0.00 |
| 300 | 0.942 | −0.031 | −2.003 | −0.373 | −2.037 | 0.001 | 0.00 | 0.00 | 0.00 |
| 260 | 0.970 | −0.036 | −2.060 | −0.380 | −2.079 | 0.001 | 0.00 | 0.00 | 0.00 |
| 225 | 0.985 | −0.039 | −2.092 | −0.384 | −2.102 | 0.000 | 0.00 | 0.00 | 0.00 |
| 195 | 0.992 | −0.040 | −2.108 | −0.387 | −2.113 | 0.000 | 0.00 | 0.00 | 0.00 |
| 170 | 0.996 | −0.041 | −2.116 | −0.388 | −2.119 | 0.000 | 0.00 | 0.00 | 0.00 |
| 145 | 0.998 | −0.041 | −2.121 | −0.388 | −2.122 | 0.000 | 0.00 | 0.00 | 0.00 |
| 125 | 0.999 | −0.042 | −2.123 | −0.389 | −2.124 | 0.000 | 0.00 | 0.00 | 0.00 |
| 105 | 0.999 | −0.042 | −2.123 | −0.389 | −2.124 | 0.000 | 0.00 | 0.00 | 0.00 |
| 90 | 0.999 | −0.042 | −2.124 | −0.389 | −2.124 | 0.000 | 0.00 | 0.00 | 0.00 |
| 75 | 0.999 | −0.042 | −2.124 | −0.389 | −2.124 | 0.000 | 0.00 | 0.00 | 0.00 |
| 62 | 1.000 | −0.042 | −2.124 | −0.389 | −2.124 | 0.000 | 0.00 | 0.00 | 0.00 |
| 50 | 1.000 | −0.042 | −2.125 | −0.389 | −2.125 | 0.000 | 0.00 | 0.00 | 0.00 |
| 40 | 1.000 | −0.042 | −2.125 | −0.389 | −2.125 | 0.000 | 0.00 | 0.00 | 0.00 |

The three sizes side by side, as 6×2×2 / 6×4×4 / 6×6×6 cells, with about 2667 / 484 / 100 kept sweeps at each temperature. A larger box whose energy stays above a smaller one's may have fallen out of equilibrium, and its entropy is then too high
| T (K) | Energy (meV/atom) | Heat capacity (k per shared site) | Strongest wave of Zn/Sn |
| --- | --- | --- | --- |
| 40000 | 13.88 / 13.90 / 13.87 | 0.00 / 0.00 / 0.00 | 0.13 / 0.04 / 0.02 |
| 16000 | 13.47 / 13.47 / 13.45 | 0.00 / 0.00 / 0.00 | 0.13 / 0.04 / 0.02 |
| 9000 | 12.92 / 12.93 / 12.91 | 0.01 / 0.01 / 0.01 | 0.13 / 0.04 / 0.02 |
| 6000 | 12.31 / 12.33 / 12.31 | 0.01 / 0.01 / 0.01 | 0.12 / 0.04 / 0.02 |
| 4000 | 11.44 / 11.44 / 11.43 | 0.03 / 0.03 / 0.03 | 0.12 / 0.04 / 0.02 |
| 3000 | 10.61 / 10.64 / 10.63 | 0.04 / 0.04 / 0.04 | 0.12 / 0.04 / 0.02 |
| 2400 | 9.80 / 9.84 / 9.84 | 0.06 / 0.06 / 0.06 | 0.12 / 0.04 / 0.02 |
| 2000 | 9.09 / 9.12 / 9.11 | 0.08 / 0.08 / 0.08 | 0.12 / 0.04 / 0.02 |
| 1700 | 8.39 / 8.40 / 8.43 | 0.10 / 0.11 / 0.10 | 0.12 / 0.04 / 0.02 |
| 1450 | 7.68 / 7.70 / 7.69 | 0.13 / 0.13 / 0.11 | 0.11 / 0.03 / 0.02 |
| 1200 | 6.78 / 6.81 / 6.82 | 0.15 / 0.16 / 0.15 | 0.10 / 0.03 / 0.02 |
| 1050 | 6.15 / 6.17 / 6.18 | 0.18 / 0.18 / 0.19 | 0.10 / 0.03 / 0.02 |
| 900 | 5.45 / 5.47 / 5.47 | 0.19 / 0.20 / 0.20 | 0.09 / 0.03 / 0.01 |
| 780 | 4.81 / 4.81 / 4.85 | 0.23 / 0.21 / 0.22 | 0.08 / 0.03 / 0.01 |
| 680 | 4.20 / 4.25 / 4.23 | 0.25 / 0.24 / 0.23 | 0.07 / 0.02 / 0.01 |
| 600 | 3.67 / 3.71 / 3.72 | 0.27 / 0.27 / 0.26 | 0.06 / 0.02 / 0.01 |
| 568 | 3.46 / 3.48 / 3.49 | 0.28 / 0.28 / 0.28 | 0.06 / 0.02 / 0.01 |
| 545 | 3.29 / 3.32 / 3.33 | 0.29 / 0.29 / 0.29 | 0.05 / 0.02 / 0.01 |
| 520 | 3.08 / 3.14 / 3.15 | 0.30 / 0.30 / 0.30 | 0.05 / 0.02 / 0.01 |
| 499 | 2.91 / 2.97 / 2.98 | 0.29 / 0.29 / 0.29 | 0.04 / 0.01 / 0.01 |
| 477 | 2.75 / 2.80 / 2.81 | 0.30 / 0.30 / 0.31 | 0.04 / 0.01 / 0.01 |
| 450 | 2.56 / 2.59 / 2.60 | 0.31 / 0.30 / 0.30 | 0.03 / 0.01 / 0.01 |
| 431 | 2.41 / 2.45 / 2.46 | 0.30 / 0.31 / 0.28 | 0.03 / 0.01 / 0.01 |
| 409 | 2.25 / 2.28 / 2.29 | 0.29 / 0.30 / 0.31 | 0.02 / 0.01 / 0.00 |
| 390 | 2.09 / 2.14 / 2.14 | 0.29 / 0.28 / 0.24 | 0.02 / 0.01 / 0.00 |
| 363 | 1.91 / 1.95 / 1.95 | 0.29 / 0.26 / 0.24 | 0.02 / 0.01 / 0.00 |
| 340 | 1.75 / 1.79 / 1.82 | 0.26 / 0.23 / 0.23 | 0.01 / 0.00 / 0.00 |
| 300 | 1.50 / 1.56 / 1.59 | 0.21 / 0.18 / 0.15 | 0.00 / 0.00 / 0.00 |
| 260 | 1.33 / 1.40 / 1.42 | 0.11 / 0.12 / 0.11 | 0.00 / 0.00 / 0.00 |
| 225 | 1.28 / 1.31 / 1.34 | 0.07 / 0.04 / 0.04 | 0.00 / 0.00 / 0.00 |
| 195 | 1.25 / 1.27 / 1.29 | 0.01 / 0.05 / 0.02 | 0.00 / 0.00 / 0.00 |
| 170 | 1.24 / 1.25 / 1.27 | 0.00 / 0.01 / 0.01 | 0.00 / 0.00 / 0.00 |
| 145 | 1.24 / 1.24 / 1.25 | 0.00 / 0.00 / 0.00 | 0.00 / 0.00 / 0.00 |
| 125 | 1.24 / 1.24 / 1.25 | 0.00 / 0.00 / 0.00 | 0.00 / 0.00 / 0.00 |
| 105 | 1.24 / 1.24 / 1.25 | 0.00 / 0.00 / 0.00 | 0.00 / 0.00 / 0.00 |
| 90 | 1.24 / 1.24 / 1.25 | 0.00 / 0.00 / 0.00 | 0.00 / 0.00 / 0.00 |
| 75 | 1.24 / 1.24 / 1.25 | 0.00 / 0.00 / 0.00 | 0.00 / 0.00 / 0.00 |
| 62 | 1.24 / 1.24 / 1.25 | 0.00 / 0.00 / 0.01 | 0.00 / 0.00 / 0.00 |
| 50 | 1.24 / 1.24 / 1.24 | 0.00 / 0.00 / 0.01 | 0.00 / 0.00 / 0.00 |
| 40 | 1.24 / 1.24 / 1.24 | 0.00 / 0.00 / 0.00 | 0.00 / 0.00 / 0.00 |
